# A search for hops corrected by DFT for S1: LiSn2Pd2Cl9

Its self-consistent runs
| Program | Functional | Cutoff (eV) | Cell | Å³/atom | k-points | Energy (eV) | Pressure (GPa) | Largest force (eV/Å) |
| --- | --- | --- | --- | --- | --- | --- | --- | --- |
| VASP | r2scan+rvv10 (charge +1) | 600 | Li5Pd8Sn8Cl36 | 25.843 | 1 | −656.32840 | −1.146 | 0.2865 |
| VASP | r2scan+rvv10 (charge +1) | 600 | Li5Pd8Sn8Cl36 | 25.843 | 1 | −656.36668 | −0.806 | 0.0245 |
| VASP | r2scan+rvv10 (charge +1) | 600 | Li5Pd8Sn8Cl36 | 25.843 | 1 | −656.32682 | −1.065 | 0.2723 |
| VASP | r2scan+rvv10 (charge +1) | 600 | Li5Pd8Sn8Cl36 | 25.843 | 1 | −656.36281 | −0.761 | 0.0233 |
| VASP | r2scan+rvv10 (charge +1) | 600 | Li5Pd8Sn8Cl36 | 25.843 | 1 | −656.28914 | −1.036 | 0.2525 |
| VASP | r2scan+rvv10 (charge +1) | 600 | Li5Pd8Sn8Cl36 | 25.843 | 1 | −656.33263 | −0.719 | 0.0337 |
| VASP | r2scan+rvv10 (charge +1) | 600 | Li5Pd8Sn8Cl36 | 25.843 | 1 | −656.31118 | −1.130 | 0.2797 |
| VASP | r2scan+rvv10 (charge +1) | 600 | Li5Pd8Sn8Cl36 | 25.843 | 1 | −656.35061 | −0.814 | 0.0199 |
| VASP | r2scan+rvv10 (charge +1) | 600 | Li5Pd8Sn8Cl36 | 25.843 | 1 | −656.18374 | −1.103 | 0.2560 |
| VASP | r2scan+rvv10 (charge +1) | 600 | Li5Pd8Sn8Cl36 | 25.843 | 1 | −656.22005 | −0.793 | 0.0204 |
| VASP | r2scan+rvv10 (charge +1) | 600 | Li5Pd8Sn8Cl36 | 25.843 | 1 | −656.25213 | −1.133 | 0.2687 |
| VASP | r2scan+rvv10 (charge +1) | 600 | Li5Pd8Sn8Cl36 | 25.843 | 1 | −656.29345 | −0.790 | 0.0244 |
| VASP | r2scan+rvv10 (charge +1) | 600 | Li5Pd8Sn8Cl36 | 25.843 | 1 | −656.19660 | −1.028 | 0.2404 |
| VASP | r2scan+rvv10 (charge +1) | 600 | Li5Pd8Sn8Cl36 | 25.843 | 1 | −656.23852 | −0.700 | 0.0193 |
| VASP | r2scan+rvv10 (charge +1) | 600 | Li5Pd8Sn8Cl36 | 25.843 | 1 | −656.12078 | −1.060 | 0.2762 |
| VASP | r2scan+rvv10 (charge +1) | 600 | Li5Pd8Sn8Cl36 | 25.843 | 1 | −656.15893 | −0.728 | 0.0263 |
| VASP | r2scan+rvv10 (charge +1) | 600 | Li5Pd8Sn8Cl36 | 25.843 | 1 | −656.17765 | −1.100 | 0.2553 |
| VASP | r2scan+rvv10 (charge +1) | 600 | Li5Pd8Sn8Cl36 | 25.843 | 1 | −656.21811 | −0.786 | 0.0196 |
